# Inelastic neutron scattering: CeV3SbF20, polymorph S11

The nominal charges in CeV3SbF20 are Ce +3, V +4, Sb +5 and F -1.

Inelastic neutron scattering of polymorph S11: peaks of a powder's coherent one-phonon spectrum at 20 K, from the learned potential's phonons, averaged over Q from 2 to 10 1/Å
A peak is a bin, 1.32 meV wide, that stands over three combined standard errors above the dip between it and any higher one. The search starts after the first bin that lies wholly above 0.1 THz, and at most the ten highest are listed.
| Energy (meV) | THz | S (fm² per meV and atom) | Standard error of S over ten batches of directions |
| --- | --- | --- | --- |
| 7.3 | 1.75 | 0.1795 | ±0.0024 |
| 19.1 | 4.63 | 0.0817 | ±0.0011 |
| 25.7 | 6.22 | 0.0720 | ±0.0006 |
| 33.6 | 8.14 | 0.0562 | ±0.0008 |
| 36.3 | 8.77 | 0.0544 | ±0.0005 |
| 41.6 | 10.05 | 0.0320 | ±0.0003 |
| 44.2 | 10.69 | 0.0355 | ±0.0004 |
| 48.2 | 11.65 | 0.0184 | ±0.0002 |
| 62.7 | 15.16 | 0.0236 | ±0.0003 |
| 87.8 | 21.22 | 0.0199 | ±0.0002 |

Limits and warnings
The bars cover the sampling alone. Incoherent scattering, absorption, scattering by several phonons and the modes' widths are left out, as is which Q and E an instrument can reach.
For these phonons DFT's structure of S11 was relaxed afresh in the learned potential, which changed it by 1.9% in volume and up to 0.50 Å in an atom's place. The phonons are those of the result, which can differ from the search's structure too.
In S11 48% of the rms force at 600 K isn't harmonic, so its values at that temperature and above are rough.
No separate long-range electric term is added to the phonons, so the splitting of longitudinal from transverse optical modes is missing at Γ and rough near it.
The potential has no spins, and magnetic scattering is left out.

Wall time and hardware
The phonons, the pair distributions and the neutron spectra together, in the learned potential, for S11 (50 atoms in the cell): 107 s on one H100 and 20 CPU cores, both shared with up to five other calculations.


Relaxed in the learned potential, S11 has the same structure as S8, with no atom over 0.01 Å from its counterpart. So these values
  are that one structure's, and can't tell those polymorphs apart.